# Local structure and the atoms' vibrations: Zn4HI7, polymorph S1

The nominal charges in Zn4HI7 are Zn +2, H -1 and I -1.

Local structure and the atoms' vibrations of polymorph S1: near contacts, from the learned potential's harmonic phonons
| Pair | Contacts in the primitive cell | Mean length (Å) | Static variance (Å²) | Thermal σ² at 20 K (Å²) | At 300 K | Range of lengths (Å) | Range of σ² at 300 K |
| --- | --- | --- | --- | --- | --- | --- | --- |
| Zn–H | 4 | 1.654 | 0.0004 | 0.0115 | 0.0119 | 1.634 to 1.674 | 0.0111 to 0.0128 |
| Zn–I | 28 | 2.624 | 0.0001 | 0.0023 | 0.0063 | 2.610 to 2.633 | 0.0060 to 0.0066 |

The atoms' vibrations in S1, where β is the reduced partition function ratio for a nominal isotope one unit heavier than the element's mean mass
| Element | Kinetic energy at 300 K (meV) | Mean force constant (N/m) | 1000 ln β per mass unit at 300 K | At 600 K |
| --- | --- | --- | --- | --- |
| H | 107.30 | 90 | 1320.07 | 450.04 |
| Zn | 40.55 | 98 | 1.03 | 0.27 |
| I | 39.47 | 70 | 0.21 | 0.05 |

Limits and warnings
The motion is harmonic, so the peaks are symmetric. These values have no error bar of their own. In a shaken cell the potential's harmonic forces are 1.05 times r²SCAN+rVV10's, and σ² goes as the inverse square root of that ratio when cold and as its inverse when hot.
With the force constants interpolated between the supercell's own wave vectors, S1 has imaginary modes down to 0.16i THz, which are left out of any sum that meets them. At q = (1/5, 0, 1/5) in the conventional cell's reciprocal axes, interpolation gives 0.15i THz, and a supercell that holds that wave vector gives 0.43 THz. So that mode is an artefact of the interpolation.
In S1 43% of the rms force at 600 K isn't harmonic, so its values at that temperature and above are rough.
No separate long-range electric term is added to the phonons, so the splitting of longitudinal from transverse optical modes is missing at Γ and rough near it.
Hydrogen's ln β is rough, since it is first order in a mass that doubles.

Wall time and hardware
The phonons, the pair distributions and the neutron spectra together, in the learned potential, for S1 (24 atoms in the cell): 10 s on one H100 and 20 CPU cores, both shared with up to five other calculations.
